# A search for the full decomposition for F1-1: Ti2Sn3S7O28

Its self-consistent runs, the preliminary ones and those for corrections included. Energies and band edges depend on the cutoff and k-points, and different programs and functionals share no zero
| Program | Functional | Cutoff (eV) | Cell | Å³/atom | k-points | Energy (eV) | Pressure (GPa) | Largest force (eV/Å) |
| --- | --- | --- | --- | --- | --- | --- | --- | --- |
| VASP | r2scan+rvv10 (spin) | 500 | Sn2O4 | 12.091 | 15 | −83.33456 |  | 0.0493 |
| VASP | r2scan+rvv10 | 600 | Sn2O4 | 12.034 | 12 | −83.33603 | −0.226 | 0.0032 |
| VASP | r2scan+rvv10 | 600 | Sn2O4 | 12.034 | 42 | −83.34061 | −0.148 | 0.0051 |
| VASP | r2scan+rvv10 (spin) | 500 | Sn4S6O24 | 15.006 | 4 | −332.94546 |  | 0.1870 |
| VASP | r2scan+rvv10 | 600 | Sn4S6O24 | 13.371 | 4 | −333.37958 | 0.051 | 0.0192 |
| VASP | r2scan+rvv10 | 600 | Sn4S6O24 | 13.378 | 4 | −333.38016 | 0.010 | 0.0060 |
| VASP | r2scan+rvv10 | 600 | Sn4S6O24 | 13.378 | 14 | −333.38136 | −0.036 | 0.0055 |
| VASP | r2scan+rvv10 (spin) | 500 | Ti1S2O8 | 12.332 | 8 | −97.65786 |  | 0.0593 |
| VASP | r2scan+rvv10 | 600 | Ti1S2O8 | 12.195 | 8 | −97.72668 | −0.054 | 0.0040 |
| VASP | r2scan+rvv10 | 600 | Ti1S2O8 | 12.195 | 30 | −97.72706 | −0.125 | 0.0039 |
| VASP | r2scan+rvv10 (spin) | 500 | Sn4S4 | 25.515 | 10 | −132.72158 |  | 0.0252 |
| VASP | r2scan+rvv10 | 600 | Sn4S4 | 24.638 | 8 | −132.74426 | 0.029 | 0.0032 |
| VASP | r2scan+rvv10 | 600 | Sn4S4 | 24.638 | 27 | −132.76723 | 0.047 | 0.0609 |
| VASP | r2scan+rvv10 (spin) | 500 | Ti3S6 | 21.595 | 6 | −105.08951 |  | 0.1158 |
| VASP | r2scan+rvv10 | 600 | Ti3S6 | 19.315 | 6 | −105.31209 | 0.083 | 0.0166 |
| VASP | r2scan+rvv10 | 600 | Ti3S6 | 19.259 | 7 | −105.28817 | −0.038 | 0.0121 |
| VASP | r2scan+rvv10 | 600 | Ti3S6 | 19.259 | 28 | −105.34646 | −0.012 | 0.0221 |
| VASP | r2scan+rvv10 (spin) | 500 | Ti6S12 | 19.259 | 17 | −210.59965 |  | 0.0263 |
| VASP | r2scan+rvv10 | 500 | Ti3S6 | 19.259 | 18 | −105.29915 |  | 0.0264 |
| VASP | r2scan+rvv10 | 500 | Ti3S6 | 19.259 | 16 | −105.27654 |  | 0.0157 |
| VASP | r2scan+rvv10 | 600 | Ti3S6 | 19.259 | 19 | −105.34931 | −0.020 | 0.0229 |
| VASP | r2scan+rvv10 (spin) | 500 | Ti4Sn4S12 | 22.542 | 8 | −273.04950 |  | 0.1231 |
| VASP | r2scan+rvv10 | 600 | Ti4Sn4S12 | 21.504 | 8 | −273.22695 | 0.001 | 0.0052 |
| VASP | r2scan+rvv10 | 600 | Ti4Sn4S12 | 21.504 | 24 | −273.24884 | 0.032 | 0.0150 |
| VASP | r2scan+rvv10 | 600 | Ti4Sn4S12 | 21.504 | 18 | −273.24826 | 0.029 | 0.0140 |
